# Excerpts of the magnetic runs: LiErAlPbBr9 (part 1 of 3)

The nominal charges in LiErAlPbBr9 are Li +1, Er +3, Al +3, Pb +2 and Br -1.

Starting structure, polymorph F3 (state F3-1), as r²SCAN+rVV10 relaxed it
atoms  volume (Å³ an atom)
26     31.746

Our DFT code, linear response in r²SCAN+U, polymorph F3, in a first state, with U in = Er 4.0 eV, cell repeated 1×1×1
Crystal: 26 atoms, lattice volume = 825.397 Å³
The response gave no U.

Mean energy of the shell's filled levels (eV), polymorph F3, and the U at which r²SCAN+U meets HSE06: U in + (HSE06 − at U in) / (at U in + 1 − at U in)
element  measured from                       HSE06   at U in  at U in + 1  U (eV)
Er       the mean of the filled Br p levels  -3.896  -3.941   -4.507       3.92

Mean energy of the shell's filled levels (eV), polymorph F3, and the U at which r²SCAN+U meets HSE06: U in + (HSE06 − at U in) / (at U in + 1 − at U in)
element  measured from                       HSE06   at U in  at U in + 1  U (eV)
Er       the mean of the filled Br p levels  -3.896  -3.905   -4.469       3.9

U by element, polymorph F3. The U used comes from the state before the last search, as the mean over that element's sites, and the last column is how far it moves when recalculated in that search's lowest state
element  U used (eV)  from              change (eV)
Er       3.92         matched to HSE06  -0.02

Occupation-matrix control in r²SCAN+U, polymorph F3, Er with 11 electrons: 63 of 63 starts converged (its two orbital bases give 63 distinct high-spin fillings), and the lowest 10 are listed.
  
start                                                                              above lowest (eV an ion)  gap (eV)  moments (μB)
↑ z3 xz2 yz2 z(x2-y2) xyz x(x2-3y2) y(3x2-y2), ↓ xz2 yz2 z(x2-y2) xyz              0.0000                    3.20      Er +3.00,+3.00
↑ x3 y3 z3 x(y2-z2) y(z2-x2) z(x2-y2) xyz, ↓ y3 x(y2-z2) z(x2-y2) xyz              0.0000                    3.21      Er +3.00,+3.00
↑ z3 xz2 yz2 z(x2-y2) xyz x(x2-3y2) y(3x2-y2), ↓ z(x2-y2) xyz x(x2-3y2) y(3x2-y2)  0.0137                    3.19      Er +3.00,+3.00
↑ z3 xz2 yz2 z(x2-y2) xyz x(x2-3y2) y(3x2-y2), ↓ yz2 z(x2-y2) xyz x(x2-3y2)        0.0266                    3.18      Er +3.01,+3.01
↑ z3 xz2 yz2 z(x2-y2) xyz x(x2-3y2) y(3x2-y2), ↓ z3 yz2 xyz x(x2-3y2)              0.0267                    3.17      Er +3.01,+3.01
↑ z3 xz2 yz2 z(x2-y2) xyz x(x2-3y2) y(3x2-y2), ↓ xz2 z(x2-y2) xyz y(3x2-y2)        0.0275                    3.17      Er +3.01,+3.01
↑ z3 xz2 yz2 z(x2-y2) xyz x(x2-3y2) y(3x2-y2), ↓ z3 xz2 xyz y(3x2-y2)              0.0276                    3.17      Er +3.01,+3.01
↑ z3 xz2 yz2 z(x2-y2) xyz x(x2-3y2) y(3x2-y2), ↓ z3 xz2 yz2 z(x2-y2)               0.1602                    3.07      Er +3.00,+3.00
↑ z3 xz2 yz2 z(x2-y2) xyz x(x2-3y2) y(3x2-y2), ↓ xz2 yz2 z(x2-y2) x(x2-3y2)        0.3132                    2.92      Er +3.00,+3.00
↑ x3 y3 z3 x(y2-z2) y(z2-x2) z(x2-y2) xyz, ↓ x3 y3 x(y2-z2) z(x2-y2)               0.3132                    2.92      Er +3.00,+3.00

The routes to the ground state at that U, polymorph F3. Each is named for its start, which the run is free to leave. The fillings tried have the nominal charge's count of electrons, or one within an electron of it. Where none of them beat the state that the search began with, an element's lowest filling is that state's
route                          E (eV)         gap (eV)  moments (μB)
lowest of all                  -99843.56633   3.204     Er +3.00,+3.00
each element's lowest filling  -99843.56633   3.204     Er +3.00,+3.00
Our code's search              -99843.56633   3.204     Er +3.00,+3.00
U-ramping                      not converged            none

Unlike fillings after relaxation of the cell and atoms in r²SCAN+U+D4, polymorph F3. The spin orders are calculated on filling 2
state      atoms  volume (Å³ an atom)  space group  E (eV)        gap (eV)  moments (μB)
filling 1  26     32.462               P1           -99845.71475  3.185     Er +3.00,+3.00
filling 2  26     32.467               P1           -99845.71478  3.182     Er +3.00,+3.00

The primitive cell to which the supercells and wavevectors below refer, and its spins, polymorph F3
a =   7.9164  -0.0003   0.0082  (Å; length 7.916)
b =  -0.3327  10.0846   0.0029  (Å; length 10.090)
c =  -3.2042  -1.0002  10.5702  (Å; length 11.090)
element  fractional position   moment (μB)
Er       0.1607 0.3680 0.0712  +3.00
Er       0.8317 0.6683 0.9276  +3.00

Collinear spin orders in r²SCAN+U, polymorph F3, with the occupation matrices held (which in tests changed such energies by up to about a third): the lowest 14 of 18, each against parallel spins in its own supercell (rows of the matrix on the primitive cell)
supercell    spins   above parallel (meV a primitive cell)  gap (eV)
200/010/001  uudd    -0.184                                 3.19
101/010/002  uddu    -0.183                                 3.19
101/010/003  ududdu  -0.183                                 3.19
110/020/001  uudd    -0.183                                 3.19
101/011/002  uddu    -0.182                                 3.19
100/010/003  uududd  -0.182                                 3.19
100/010/001  ud      -0.181                                 3.19
100/010/002  uudd    -0.181                                 3.19
100/030/001  ududdu  -0.178                                 3.19
100/011/002  uudd    -0.178                                 3.19
100/020/001  uddu    -0.177                                 3.18
101/010/003  uududd  -0.063                                 3.18
101/011/002  uudd    -0.010                                 3.19
110/020/001  uddu    -0.010                                 3.19

The order that is called the lowest from here on, polymorph F3
ud in 100/010/001
It lies 0.002 meV a primitive cell above uudd in 200/010/001, and is taken because a near-tie goes to the earlier supercell in a fixed list, and to parallel spins.

Heisenberg fit, E = −Σ J s·s′ over pairs of unit spins within 10.25 Å, polymorph F3: 18 orders, rms energy 0.142 meV, rms miss of an order that is left out 0.001 meV
pair   distance (Å)  pairs a cell  J (meV)  error (meV)
Er–Er  4.17–4.17     1             -0.088   0.000
Er–Er  6.67–6.67     1             -0.001   0.000
Er–Er  7.33–7.33     1             -0.002   0.000
Er–Er  7.92–7.92     2             -0.001   0.000
Er–Er  9.28–9.28     1             -0.000   0.000
Er–Er  9.64–9.64     1             0.000    0.000
Er–Er  10.09–10.09   2             -0.000   0.000

Our DFT code, HSE06, polymorph F3, the lowest order, run in supercell 100/010/002
Crystal: 52 atoms, lattice volume = 1688.277 Å³
Magnetization: 0.0000 μB (210.0000 up, 210.0000 down)
Absolute magnetization: 12.1558 μB (∫|ρ↑−ρ↓|, with the PAW one-centre terms)
E sigma→0 (E₀):  -199297.333104 eV

Our DFT code, HSE06, polymorph F3, a rival (uudd in 100/010/002), run in supercell 100/010/002
Crystal: 52 atoms, lattice volume = 1688.277 Å³
Magnetization: 0.0000 μB (210.0000 up, 210.0000 down)
Absolute magnetization: 12.1557 μB (∫|ρ↑−ρ↓|, with the PAW one-centre terms)
E sigma→0 (E₀):  -199297.333121 eV

That rival above the lowest order, polymorph F3. It is the closest among the orders that fit one supercell with the lowest, kept their moments before the hybrid and differ from it in the fitted pairs' alignments. The hybrid's difference is rounded to a hundredth of a meV
functional  meV a primitive cell
r²SCAN+U    0.001
HSE06       -0.010
other orders that lie below that rival in r²SCAN+U and weren't run in HSE06: 6, the nearest within 0.000 meV of the lowest

Classical Monte Carlo on the fitted couplings, without anisotropy, polymorph F3. The order parameter m is the root of the spins' share in their strongest wavevector, and the other columns are the largest cell's. χ is from the net moment's mean square with nothing subtracted, so in a cell with a net moment it grows with the cell
T (K)    m, 576 spins  m, 1280 spins  m, 3840 spins  C (k_B a spin)  χ (μB/T a spin)  net moment / saturation  wavevector
0.00722  0.749         0.741          0.742          1.19            1.92             0.001                    0.5 0 0
0.00958  0.618         0.605          0.601          1.27            1.98             0.001                    0.5 0 0
0.0127   0.439         0.291          0.213          0.95            2.07             0.002                    0.5 0 0.1
0.0169   0.236         0.170          0.109          1.03            1.91             0.002                    0.5 0.083 0.9
0.0224   0.194         0.138          0.087          0.65            1.85             0.002                    0.438 0 0.9

Peaks in that Monte Carlo, polymorph F3
spins  peak of m's variance (K)  maximum of smoothed C (K)  its height (k_B a spin)
576    0.01                      0.00775                    1.22
1280   0.01                      0.0118                     1.30
3840   0.01                      0.00958                    1.32
peak of m's variance for 8 sets of couplings drawn from the fit's errors, each cooled through half as many temperatures, 576 spins (K): 0.01, 0.01, 0.01, 0.02, 0.01, 0.01, 0.01, 0.01
their standard deviation (K): 0.0
m at the lowest temperature (0.00722 K), from the smallest cell to the largest: 0.749, 0.741, 0.742
the largest cell's strongest wavevector at the 5 temperatures below the peak: 0.5 0 0 at 5
its highest m there: 0.742

The lowest order after its own relaxation in r²SCAN+U+D4, polymorph F3
state         atoms  volume (Å³ an atom)  space group  E (eV)        gap (eV)  moments (μB)
lowest order  26     32.467               P1           -99845.71495  3.183     Er +3.00,-3.00



Our DFT code, the run with spin–orbit coupling, polymorph F3. Fully relativistic potentials give this energy a zero of its own.
  R²SCAN+U gives a shell that isn't half full too little orbital moment, in an f shell by several times, so its orbital and total
  moments here are unreliable
Magnetization: |M| = 5.9022 μB,  M = (-5.9022, +0.0001, +0.0001) μB
E sigma→0 (E₀):  -99670.286048 eV
--- Hubbard shell moments (per corrected site; Tr N in electrons; μ in μ_B) ---
  shell 0 (Er): Tr N=10.9954  μ_S=(-2.9064, -0.0000, +0.0000)  μ_L=(-0.9749, -0.0011, +0.0001)  μ=(-3.8814, -0.0012, +0.0001)
  shell 1 (Er): Tr N=10.9934  μ_S=(-2.9078, +0.0000, -0.0000)  μ_L=(-0.9801, +0.0015, -0.0023)  μ=(-3.8879, +0.0016, -0.0023)

Our DFT code, high-frequency dielectric tensor by linear response in HSE06, polymorph F3, and the hybrid's share of exact exchange
  3.156    0.014   -0.033
  0.014    3.405   -0.029
 -0.033   -0.029    3.351
3 / trace = 3 / 9.912 = 0.303
Our DFT code warned that the k-mesh looks too coarse for this response.

On the structure relaxed in r2SCAN+EpsX+D4, polymorph F3 (26 atoms, P1, 32.092 Å³ an atom). The gaps are between the points of a coarse k-mesh, and so are upper limits
method and order                E (eV)        gap (eV)  net moment (μB)  moments (μB)
r2SCAN+EpsX+D4, lowest order    -99819.60243  5.939     0.0              Er +3.01,-3.01
r2SCAN+EpsX+D4, parallel spins  -99819.6023   5.937     6.0              Er +3.01,+3.01
HSE06+D4, lowest order          -99653.88387  4.189     0.0              Er +2.99,-2.99

The lowest order's own cell after that relaxation, and its moments over 0.3 μB, polymorph F3
a =   7.8867   0.0041   0.0089  (Å; length 7.887)
b =  -0.3258  10.0440  -0.0038  (Å; length 10.049)
c =  -3.1917  -1.0049  10.5299  (Å; length 11.049)
element  fractional position   moment (μB)
Er       0.1620 0.3684 0.0716  +3.01
Er       0.8294 0.6681 0.9273  -3.01

Starting structure, polymorph S9, as r²SCAN+rVV10 relaxed it
atoms  volume (Å³ an atom)
52     31.736

Our DFT code, linear response in r²SCAN+U, polymorph S9, in a first state, with U in = Er 4.0 eV, cell repeated 1×1×1
Crystal: 52 atoms, lattice volume = 1650.292 Å³
The response gave no U.

Mean energy of the shell's filled levels (eV), polymorph S9, and the U at which r²SCAN+U meets HSE06: U in + (HSE06 − at U in) / (at U in + 1 − at U in)
element  measured from                       HSE06   at U in  at U in + 1  U (eV)
Er       the mean of the filled Br p levels  -3.859  -3.931   -4.49        3.87

Mean energy of the shell's filled levels (eV), polymorph S9, and the U at which r²SCAN+U meets HSE06: U in + (HSE06 − at U in) / (at U in + 1 − at U in)
element  measured from                       HSE06   at U in  at U in + 1  U (eV)
Er       the mean of the filled Br p levels  -3.859  -3.837   -4.402       3.91

U by element, polymorph S9. The U used comes from the state before the last search, as the mean over that element's sites, and the last column is how far it moves when recalculated in that search's lowest state
element  U used (eV)  from              change (eV)
Er       3.87         matched to HSE06  0.04

Occupation-matrix control in r²SCAN+U, polymorph S9, Er with 11 electrons: 63 of 63 starts converged (its two orbital bases give 63 distinct high-spin fillings), and the lowest 10 are listed.
  
start                                                                         above lowest (eV an ion)  gap (eV)  moments (μB)
↑ x3 y3 z3 x(y2-z2) y(z2-x2) z(x2-y2) xyz, ↓ x3 y3 z3 y(z2-x2)                0.0000                    3.13      Er |m| 3.00 to 3.00
↑ x3 y3 z3 x(y2-z2) y(z2-x2) z(x2-y2) xyz, ↓ x3 y3 z3 z(x2-y2)                0.0001                    3.13      Er |m| 3.00 to 3.00
↑ x3 y3 z3 x(y2-z2) y(z2-x2) z(x2-y2) xyz, ↓ x3 y3 z3 x(y2-z2)                0.0003                    3.13      Er |m| 3.00 to 3.00
↑ z3 xz2 yz2 z(x2-y2) xyz x(x2-3y2) y(3x2-y2), ↓ yz2 z(x2-y2) xyz x(x2-3y2)   0.0264                    3.10      Er |m| 3.00 to 3.01
↑ z3 xz2 yz2 z(x2-y2) xyz x(x2-3y2) y(3x2-y2), ↓ z3 yz2 xyz x(x2-3y2)         0.0264                    3.10      Er |m| 3.00 to 3.01
↑ z3 xz2 yz2 z(x2-y2) xyz x(x2-3y2) y(3x2-y2), ↓ xz2 z(x2-y2) xyz y(3x2-y2)   0.0267                    3.11      Er |m| 3.00 to 3.01
↑ z3 xz2 yz2 z(x2-y2) xyz x(x2-3y2) y(3x2-y2), ↓ z3 xz2 xyz y(3x2-y2)         0.0267                    3.10      Er |m| 3.00 to 3.01
↑ z3 xz2 yz2 z(x2-y2) xyz x(x2-3y2) y(3x2-y2), ↓ z3 yz2 x(x2-3y2) y(3x2-y2)   0.0990                    3.02      Er |m| 3.00 to 3.01
↑ z3 xz2 yz2 z(x2-y2) xyz x(x2-3y2) y(3x2-y2), ↓ yz2 xyz x(x2-3y2) y(3x2-y2)  0.1202                    2.60      Er |m| 3.00 to 3.01
↑ z3 xz2 yz2 z(x2-y2) xyz x(x2-3y2) y(3x2-y2), ↓ xz2 xyz x(x2-3y2) y(3x2-y2)  0.2158                    2.59      Er |m| 3.00 to 3.01

The routes to the ground state at that U, polymorph S9. Each is named for its start, which the run is free to leave. The fillings tried have the nominal charge's count of electrons, or one within an electron of it. Where none of them beat the state that the search began with, an element's lowest filling is that state's
route                          E (eV)         gap (eV)  moments (μB)
lowest of all                  -199686.97543  3.133     Er +3.00,+3.00,+3.00,+3.00
each element's lowest filling  -199686.97542  3.13      Er +3.00,+3.00,+3.00,+3.00
Our code's search              -199681.24457  1.095     Er -1.01,+1.01,+3.00,+1.01
U-ramping                      not converged            none

Unlike fillings after relaxation of the cell and atoms in r²SCAN+U+D4, polymorph S9. The spin orders are calculated on filling 2
state      atoms  volume (Å³ an atom)  space group  E (eV)         gap (eV)  moments (μB)
filling 1  52     32.364               P1           -199691.32544  3.106     Er +3.00,+3.00,+3.00,+3.00
filling 2  52     32.363               P1           -199691.32548  3.106     Er +3.00,+3.00,+3.00,+3.00

The primitive cell to which the supercells and wavevectors below refer, and its spins, polymorph S9
a =  11.1561   0.0260   0.0095  (Å; length 11.156)
b =  -1.6325  12.5597   0.0043  (Å; length 12.665)
c =  -3.0081  -3.2818  12.0027  (Å; length 12.802)
element  fractional position   moment (μB)
Er       0.0713 0.9014 0.2508  +3.00
Er       0.9243 0.0770 0.7396  +3.00
Er       0.0750 0.4026 0.7598  +3.00
Er       0.9308 0.5804 0.2480  +3.00

Collinear spin orders in r²SCAN+U, polymorph S9, with the occupation matrices held (which in tests changed such energies by up to about a third): the lowest 14 of 35, each against parallel spins in its own supercell (rows of the matrix on the primitive cell)
supercell    spins     above parallel (meV a primitive cell)  gap (eV)
101/011/002  uuuudddd  -0.370                                 3.12
100/011/002  ududdudu  -0.370                                 3.12
100/010/001  uudd      -0.370                                 3.12
200/010/001  udduduud  -0.369                                 3.12
101/010/002  udduduud  -0.367                                 3.12
100/010/002  uudddduu  -0.366                                 3.13
100/010/001  udud      -0.365                                 3.12
200/010/001  uuuudddd  -0.364                                 3.12
110/020/001  udduduud  -0.362                                 3.12
110/020/001  uuuudddd  -0.362                                 3.12
101/010/002  uuuudddd  -0.362                                 3.12
100/011/002  uudddduu  -0.357                                 3.12
100/010/001  uuud      -0.205                                 3.12
110/020/001  uduududd  -0.202                                 3.12

The order that is called the lowest from here on, polymorph S9
uudd in 100/010/001
It lies 0.000 meV a primitive cell above uuuudddd in 101/011/002, and is taken because a near-tie goes to the earlier supercell in a fixed list, and to parallel spins.

Heisenberg fit, E = −Σ J s·s′ over pairs of unit spins within 10.5 Å, polymorph S9: 35 orders, rms energy 0.249 meV, rms miss of an order that is left out 0.003 meV
pair   distance (Å)  pairs a cell  J (meV)         error (meV)
Er–Er  4.16–4.16     1             -0.094          0.000
Er–Er  4.18–4.18     1             -0.082          0.000
Er–Er  6.79–6.80     2             -0.001          0.000
Er–Er  7.27–7.27     1             -0.001          0.000
Er–Er  7.29–7.29     1             -0.001          0.000
Er–Er  7.86–7.86     2             -0.002          0.000
Er–Er  8.00–8.01     2             -0.002          0.000
Er–Er  8.94–8.96     2             -0.001          0.000
Er–Er  9.75–9.75     1             not determined
Er–Er  9.77–9.77     1             not determined
Er–Er  9.88–9.89     1             not determined
Er–Er  9.91–9.91     1             not determined
Er–Er  10.01–10.01   1             not determined
Er–Er  10.04–10.04   1             not determined

Our DFT code, HSE06, polymorph S9, the lowest order, run in supercell 100/010/001
Crystal: 52 atoms, lattice volume = 1682.864 Å³
Magnetization: 0.0000 μB (210.0000 up, 210.0000 down)
Absolute magnetization: 12.1561 μB (∫|ρ↑−ρ↓|, with the PAW one-centre terms)
E sigma→0 (E₀):  -199297.174029 eV

Our DFT code, HSE06, polymorph S9, a rival (udud in 100/010/001), run in supercell 100/010/001
Crystal: 52 atoms, lattice volume = 1682.864 Å³
Magnetization: 0.0000 μB (210.0000 up, 210.0000 down)
Absolute magnetization: 12.1558 μB (∫|ρ↑−ρ↓|, with the PAW one-centre terms)
E sigma→0 (E₀):  -199297.174024 eV

That rival above the lowest order, polymorph S9. It is the closest among the orders that fit one supercell with the lowest, kept their moments before the hybrid and differ from it in the fitted pairs' alignments. The hybrid's difference is rounded to a hundredth of a meV
functional  meV a primitive cell
r²SCAN+U    0.005
HSE06       0.000
other orders that lie below that rival in r²SCAN+U and weren't run in HSE06: 5, the nearest within 0.000 meV of the lowest



The lowest order after its own relaxation in r²SCAN+U+D4, polymorph S9
state         atoms  volume (Å³ an atom)  space group  E (eV)         gap (eV)  moments (μB)
lowest order  52     32.363               P1           -199691.32585  3.121     Er +3.00,+3.00,-3.00,-3.00



Our DFT code, the run with spin–orbit coupling, polymorph S9. Fully relativistic potentials give this energy a zero of its own.
  R²SCAN+U gives a shell that isn't half full too little orbital moment, in an f shell by several times, so its orbital and total
  moments here are unreliable
Magnetization: |M| = 5.9022 μB,  M = (+5.9022, +0.0001, +0.0001) μB
E sigma→0 (E₀):  -199340.413951 eV
--- Hubbard shell moments (per corrected site; Tr N in electrons; μ in μ_B) ---
  shell 0 (Er): Tr N=10.9962  μ_S=(+2.9051, +0.0001, -0.0000)  μ_L=(+0.9739, +0.0021, -0.0006)  μ=(+3.8790, +0.0021, -0.0007)
  shell 1 (Er): Tr N=10.9953  μ_S=(+2.9061, +0.0000, +0.0000)  μ_L=(+0.9750, +0.0005, +0.0013)  μ=(+3.8811, +0.0005, +0.0014)
  shell 2 (Er): Tr N=10.9954  μ_S=(+2.9057, +0.0001, -0.0000)  μ_L=(+0.9750, +0.0024, -0.0007)  μ=(+3.8807, +0.0025, -0.0007)
  shell 3 (Er): Tr N=10.9962  μ_S=(-2.9055, -0.0000, -0.0000)  μ_L=(-0.9744, -0.0008, -0.0010)  μ=(-3.8799, -0.0009, -0.0010)

Our DFT code, high-frequency dielectric tensor by linear response in HSE06, polymorph S9, and the hybrid's share of exact exchange
  3.353    0.038    0.004
  0.038    3.245   -0.105
  0.004   -0.105    3.233
3 / trace = 3 / 9.831 = 0.305
Our DFT code warned that the k-mesh looks too coarse for this response.

On the structure relaxed in r2SCAN+EpsX+D4, polymorph S9 (52 atoms, P1, 32.06 Å³ an atom). The gaps are between the points of a coarse k-mesh, and so are upper limits
method and order                E (eV)         gap (eV)  net moment (μB)  moments (μB)
r2SCAN+EpsX+D4, lowest order    -199638.71651  5.816     0.0              Er +3.01,+3.01,-3.01,-3.01
r2SCAN+EpsX+D4, parallel spins  -199638.71623  5.811     12.0             Er +3.01,+3.01,+3.01,+3.01
HSE06+D4, lowest order          -199307.60516  4.08      0.0              Er +2.99,+2.99,-2.99,-2.99

The lowest order's own cell after that relaxation, and its moments over 0.3 μB, polymorph S9
a =  11.1090   0.0248  -0.0038  (Å; length 11.109)
b =  -1.6269  12.5426   0.0184  (Å; length 12.648)
c =  -3.0092  -3.2653  11.9576  (Å; length 12.755)
element  fractional position   moment (μB)
Er       0.0713 0.9029 0.2519  +3.01
Er       0.9243 0.0767 0.7383  +3.01
Er       0.0747 0.4042 0.7612  -3.01
Er       0.9311 0.5800 0.2469  -3.01

Starting structure, polymorph F2 (state F2-1), as r²SCAN+rVV10 relaxed it
atoms  volume (Å³ an atom)
26     31.795

Our DFT code, linear response in r²SCAN+U, polymorph F2, in a first state, with U in = Er 4.0 eV, cell repeated 1×1×1
Crystal: 26 atoms, lattice volume = 826.662 Å³
The response gave no U.

Mean energy of the shell's filled levels (eV), polymorph F2, and the U at which r²SCAN+U meets HSE06: U in + (HSE06 − at U in) / (at U in + 1 − at U in)
element  measured from                       HSE06   at U in  at U in + 1  U (eV)
Er       the mean of the filled Br p levels  -3.924  -4.006   -4.567       3.85

Mean energy of the shell's filled levels (eV), polymorph F2, and the U at which r²SCAN+U meets HSE06: U in + (HSE06 − at U in) / (at U in + 1 − at U in)
element  measured from                       HSE06   at U in  at U in + 1  U (eV)
Er       the mean of the filled Br p levels  -3.922  -3.89    -4.458       3.91

U by element, polymorph F2. The U used comes from the state before the last search, as the mean over that element's sites, and the last column is how far it moves when recalculated in that search's lowest state
element  U used (eV)  from              change (eV)
Er       3.85         matched to HSE06  0.06

Occupation-matrix control in r²SCAN+U, polymorph F2, Er with 11 electrons: 63 of 63 starts converged (its two orbital bases give 63 distinct high-spin fillings), and the lowest 10 are listed.
  
start                                                                        above lowest (eV an ion)  gap (eV)  moments (μB)
↑ x3 y3 z3 x(y2-z2) y(z2-x2) z(x2-y2) xyz, ↓ y3 x(y2-z2) z(x2-y2) xyz        0.0000                    3.14      Er +3.00,+3.00
↑ z3 xz2 yz2 z(x2-y2) xyz x(x2-3y2) y(3x2-y2), ↓ z3 xz2 yz2 x(x2-3y2)        0.0000                    3.14      Er +3.00,+3.00
↑ z3 xz2 yz2 z(x2-y2) xyz x(x2-3y2) y(3x2-y2), ↓ xz2 yz2 z(x2-y2) xyz        0.0003                    3.14      Er +3.00,+3.00
↑ x3 y3 z3 x(y2-z2) y(z2-x2) z(x2-y2) xyz, ↓ z3 x(y2-z2) y(z2-x2) xyz        0.0003                    3.14      Er +3.00,+3.00
↑ x3 y3 z3 x(y2-z2) y(z2-x2) z(x2-y2) xyz, ↓ y3 z3 x(y2-z2) xyz              0.0003                    3.14      Er +3.00,+3.00
↑ z3 xz2 yz2 z(x2-y2) xyz x(x2-3y2) y(3x2-y2), ↓ z3 xz2 x(x2-3y2) y(3x2-y2)  0.0269                    3.11      Er +3.01,+3.01
↑ z3 xz2 yz2 z(x2-y2) xyz x(x2-3y2) y(3x2-y2), ↓ yz2 z(x2-y2) xyz x(x2-3y2)  0.0288                    3.11      Er +3.01,+3.01
↑ z3 xz2 yz2 z(x2-y2) xyz x(x2-3y2) y(3x2-y2), ↓ xz2 z(x2-y2) xyz y(3x2-y2)  0.0288                    3.10      Er +3.01,+3.01
↑ z3 xz2 yz2 z(x2-y2) xyz x(x2-3y2) y(3x2-y2), ↓ z3 yz2 xyz x(x2-3y2)        0.0288                    3.11      Er +3.01,+3.01
↑ z3 xz2 yz2 z(x2-y2) xyz x(x2-3y2) y(3x2-y2), ↓ z3 xz2 xyz y(3x2-y2)        0.0288                    3.11      Er +3.01,+3.01

The routes to the ground state at that U, polymorph F2. Each is named for its start, which the run is free to leave. The fillings tried have the nominal charge's count of electrons, or one within an electron of it. Where none of them beat the state that the search began with, an element's lowest filling is that state's
route                          E (eV)         gap (eV)  moments (μB)
lowest of all                  -99843.54356   3.141     Er +3.00,+3.00
each element's lowest filling  -99843.54355   3.144     Er +3.00,+3.00
Our code's search              -99843.54326   3.141     Er -3.00,+3.00
U-ramping                      not converged            none

Unlike fillings after relaxation of the cell and atoms in r²SCAN+U+D4, polymorph F2. The spin orders are calculated on filling 2
state      atoms  volume (Å³ an atom)  space group  E (eV)        gap (eV)  moments (μB)
filling 1  26     32.667               P1           -99845.68821  3.12      Er +3.00,+3.00
filling 2  26     32.672               P1           -99845.68828  3.113     Er +3.00,+3.00

The primitive cell to which the supercells and wavevectors below refer, and its spins, polymorph F2
a =   7.0448   0.0028   0.0010  (Å; length 7.045)
b =  -2.2672   7.6813  -0.0058  (Å; length 8.009)
c =  -0.6532  -1.9549  15.6974  (Å; length 15.832)
element  fractional position   moment (μB)
Er       0.2495 0.1087 0.4809  +3.00
Er       0.8192 0.2874 0.5973  +3.00

Collinear spin orders in r²SCAN+U, polymorph F2, with the occupation matrices held (which in tests changed such energies by up to about a third): the lowest 14 of 28, each against parallel spins in its own supercell (rows of the matrix on the primitive cell)
supercell    spins   above parallel (meV a primitive cell)  gap (eV)
100/011/003  ududdu  -0.267                                 3.12
100/011/002  uddu    -0.266                                 3.12
100/010/001  ud      -0.263                                 3.12
101/012/003  ududdu  -0.226                                 3.12
101/011/003  ududdu  -0.225                                 3.12
101/010/003  ududdu  -0.224                                 3.12
101/011/002  uddu    -0.207                                 3.12
101/010/002  uddu    -0.205                                 3.12
101/012/003  uuduud  -0.180                                 3.12
101/011/003  uuduud  -0.180                                 3.12
100/011/003  uuduud  -0.179                                 3.12
100/011/003  uuuddu  -0.179                                 3.12
101/010/003  uuduud  -0.179                                 3.12
101/011/003  uuuddu  -0.138                                 3.12

The order that is called the lowest from here on, polymorph F2
ud in 100/010/001
It lies 0.004 meV a primitive cell above ududdu in 100/011/003, and is taken because a near-tie goes to the earlier supercell in a fixed list, and to parallel spins.


Our DFT code, HSE06, polymorph F2, the lowest order, run in supercell 100/011/002
Crystal: 52 atoms, lattice volume = 1698.932 Å³
Magnetization: 0.0000 μB (210.0000 up, 210.0000 down)
Absolute magnetization: 12.1359 μB (∫|ρ↑−ρ↓|, with the PAW one-centre terms)
E sigma→0 (E₀):  -199297.380608 eV

Our DFT code, HSE06, polymorph F2, a rival (uddu in 100/011/002), run in supercell 100/011/002
Crystal: 52 atoms, lattice volume = 1698.932 Å³
Magnetization: 0.0000 μB (210.0000 up, 210.0000 down)
Absolute magnetization: 12.1358 μB (∫|ρ↑−ρ↓|, with the PAW one-centre terms)
E sigma→0 (E₀):  -199297.380618 eV

That rival above the lowest order, polymorph F2. It is the closest among the orders that fit one supercell with the lowest, kept their moments before the hybrid and differ from it in the fitted pairs' alignments. The hybrid's difference is rounded to a hundredth of a meV
functional  meV a primitive cell
r²SCAN+U    -0.003
HSE06       -0.000
other orders that lie below that rival in r²SCAN+U and weren't run in HSE06: 1, the nearest within 0.004 meV of the lowest

Classical Monte Carlo on the fitted couplings, without anisotropy, polymorph F2. Those that aren't determined keep the damped fit's own values. The order parameter m is the root of the spins' share in their strongest wavevector, and the other columns are the largest cell's. χ is from the net moment's mean square with nothing subtracted, so in a cell with a net moment it grows with the cell
T (K)   m, 512 spins  m, 1440 spins  m, 4608 spins  C (k_B a spin)  χ (μB/T a spin)  net moment / saturation  wavevector
0.0103  0.550         0.560          0.456          0.98            1.34             0.001                    0 0 0.125
0.0137  0.516         0.451          0.369          0.89            1.18             0.001                    0 0 0.375
0.0182  0.418         0.396          0.320          0.93            1.36             0.001                    0 0.062 0
0.0242  0.396         0.354          0.263          1.07            1.41             0.002                    0 0 0
0.0321  0.380         0.354          0.234          0.99            1.3              0.002                    0 0.062 0.375
0.0426  0.376         0.285          0.208          1.07            1.49             0.002                    0 0.125 0.5
0.0566  0.348         0.255          0.187          1.01            1.22             0.003                    0 0.125 0.25

Peaks in that Monte Carlo, polymorph F2
spins  peak of m's variance (K)  maximum of smoothed C (K)  its height (k_B a spin)
512    0.01                      0.0182                     1.08
1440   0.01                      0.0345                     1.10
4608   0.03                      0.0225                     1.11
peak of m's variance for 8 sets of couplings drawn from the fit's errors, each cooled through half as many temperatures, 512 spins (K): 0.03, 0.04, 0.05, 0.01, 0.03, 0.07, 0.08, 0.02
their standard deviation (K): 0.02
m at the lowest temperature (0.0103 K), from the smallest cell to the largest: 0.550, 0.560, 0.456
the largest cell's strongest wavevector at the 16 temperatures below the peak: 0 0 0 at 4; 0 0 0.375 at 4; 0 0.062 0 at 3; 0 0 0.25 at 2; others at 3
its highest m there: 0.456, too low to establish an order with one wavevector
In F2 the fitted pairs don't join the spins along all three axes, as the next ones lie beyond the fit's reach. So this model can't order in three dimensions whatever the crystal does.

The lowest order after its own relaxation in r²SCAN+U+D4, polymorph F2
state         atoms  volume (Å³ an atom)  space group  E (eV)        gap (eV)  moments (μB)
lowest order  26     32.672               P1           -99845.68855  3.118     Er +3.00,-3.00



Our DFT code, the run with spin–orbit coupling, polymorph F2. Fully relativistic potentials give this energy a zero of its own.
  R²SCAN+U gives a shell that isn't half full too little orbital moment, in an f shell by several times, so its orbital and total
  moments here are unreliable
Magnetization: |M| = 5.9027 μB,  M = (+5.9027, -0.0000, -0.0001) μB
E sigma→0 (E₀):  -99670.339578 eV
--- Hubbard shell moments (per corrected site; Tr N in electrons; μ in μ_B) ---
  shell 0 (Er): Tr N=10.9963  μ_S=(+2.9051, -0.0000, -0.0000)  μ_L=(+0.9807, -0.0001, -0.0007)  μ=(+3.8858, -0.0002, -0.0008)
  shell 1 (Er): Tr N=10.9949  μ_S=(+2.9063, +0.0000, -0.0000)  μ_L=(+0.9805, +0.0012, -0.0012)  μ=(+3.8868, +0.0012, -0.0013)
